# Charges and bonding: Rb3Li2Tl2Ag2Sb9O27, polymorph S10

Calculated with VASP (r²SCAN+rVV10, r²SCAN and HSE06).

The nominal charges in Rb3Li2Tl2Ag2Sb9O27 are Rb +1, Li +1, Tl +1, Ag +1, Sb +5 and O -2.

Charges and bonding of Rb3Li2Tl2Ag2Sb9O27 in polymorph S10
Structure: S10 (P1), 45 atoms
Method: Bader basins of the density in r²SCAN with rVV10, by critic2

Bader charges (e) and basin volumes (Å³), as each element's mean (± is the change with lighter settings and to HSE06, and at least 0.01)
Rb: +0.88 ± 0.01, nominal charge +1, volume 26.1, sites from +0.87 to +0.89
Li: +0.88 ± 0.01, nominal charge +1, volume 3.2
Tl: +0.78 ± 0.03, nominal charge +1, volume 27.8
Ag: +0.64 ± 0.02, nominal charge +1, volume 20.4, sites from +0.60 to +0.67
Sb: +3.01 ± 0.01, nominal charge +5, volume 9.3, sites from +3.00 to +3.02
O: -1.27 ± 0.01, nominal charge -2, volume 14.5, sites from -1.33 to -1.23
Nominal charges are assumed with the formula, for every polymorph alike, and need not be this structure's oxidation states

Hirshfeld charges (e), as each element's mean
Rb +0.31, Li +0.15, Tl +0.37, Ag +0.34, Sb +0.68, O -0.33

Least density on the line between neighbours (e/Å³), as a mean, with their mean distance and the ELF there
Sb–O: 0.81 at 2.00 Å, ELF 0.40
Ag–O: 0.29 at 2.43 Å, ELF 0.09
Tl–O: 0.26 at 2.54 Å, ELF 0.10
Li–O: 0.22 at 1.94 Å, ELF 0.02
Tl–Ag: 0.15 at 3.12 Å, ELF 0.12
Ag–Ag: 0.12 at 3.10 Å, ELF 0.07
Li–Ag: 0.10 at 2.44 Å, ELF 0.03
Rb–O: 0.09 at 2.96 Å, ELF 0.03

Range of the smooth density's electrostatic energy at the nuclei, among each element's sites (eV; not core levels: no exchange, correlation or one-centre terms)
Rb 0.26, Li 0.33, Tl 0.13, Ag 0.34, Sb 0.28, O 0.81

Wall time and hardware
Rough PBE steps, only to start the orbitals (for the charges), in VASP at 600 eV, 45 atoms of S10 (P1), 8 k-points, 240 bands: 814 s on 16 CPU cores (AMD EPYC)
r²SCAN+rVV10, self-consistent (for the charges), in VASP at 600 eV, 45 atoms of S10 (P1), 8 k-points, 240 bands: 980 s on 16 CPU cores (AMD EPYC)
r²SCAN+rVV10, ELF of converged orbitals (for the charges), in VASP at 600 eV, 45 atoms of S10 (P1), 8 k-points, 240 bands: 15 s on 16 CPU cores (AMD EPYC)
Rough PBE steps, only to start the orbitals (for the charges' error bars), in VASP at 500 eV, 45 atoms of S10 (P1), 8 k-points, 240 bands: 473 s on 16 CPU cores (AMD EPYC)
r²SCAN, self-consistent (for the charges' error bars), in VASP at 500 eV, 45 atoms of S10 (P1), 8 k-points, 240 bands: 531 s on 16 CPU cores (AMD EPYC)
HSE06, self-consistent from converged r²SCAN orbitals (for the charges' error bars), in VASP at 500 eV, 45 atoms of S10 (P1), 8 k-points, 216 bands: 13004 s on 16 CPU cores (AMD EPYC)
Bader basins in critic2, 45 atoms of S10 (P1), grid 144×160×160: 14.8 s with 16 CPU threads (AMD EPYC)
Hirshfeld charges in critic2, 45 atoms of S10 (P1), grid 144×160×160: 33.3 s with 16 CPU threads (AMD EPYC)
